# Phonons of PtPbCl6 in DFT: PtPb3Cl10

Calculated with VASP (r²SCAN+rVV10) and phonopy.

## The displacements

| Run | Atom | Displacement (Å) | Energy above the undisplaced cell (meV) | Restoring force over displacement (eV/Å²) | Electronic steps |
| --- | --- | --- | --- | --- | --- |
| 1 | Cl 1 | 0.0200 0.0000 0.0000 | 2.11 | 10.352 | 9 |
| 2 | Cl 1 | 0.0008 0.0200 −0.0000 | 1.21 | 5.492 | 9 |
| 3 | Cl 1 | −0.0091 0.0100 0.0147 | 0.71 | 4.230 | 9 |
| 4 | Cl 9 | 0.0200 0.0000 0.0000 | 1.23 | 5.692 | 9 |
| 5 | Cl 9 | 0.0008 0.0200 −0.0000 | 1.92 | 9.541 | 9 |
| 6 | Cl 9 | −0.0091 0.0100 0.0147 | 0.70 | 3.446 | 9 |
| 7 | Cl 17 | 0.0200 0.0000 0.0000 | 0.40 | 3.282 | 9 |
| 8 | Cl 17 | 0.0008 0.0200 −0.0000 | 0.69 | 3.654 | 9 |
| 9 | Cl 17 | −0.0091 0.0100 0.0147 | 1.90 | 8.879 | 9 |
| 10 | Cl 25 | 0.0200 0.0000 0.0000 | 1.18 | 3.294 | 9 |
| 11 | Cl 25 | 0.0008 0.0200 −0.0000 | 0.77 | 2.390 | 9 |
| 12 | Cl 25 | −0.0091 0.0100 0.0147 | 1.40 | 7.455 | 9 |
| 13 | Cl 33 | 0.0200 0.0000 0.0000 | 1.56 | 8.909 | 9 |
| 14 | Cl 33 | 0.0008 0.0200 −0.0000 | 1.28 | 6.071 | 9 |
| 15 | Cl 33 | −0.0091 0.0100 0.0147 | 1.34 | 6.698 | 9 |
| 16 | Cl 41 | 0.0200 0.0000 0.0000 | 1.05 | 5.402 | 9 |
| 17 | Cl 41 | 0.0008 0.0200 −0.0000 | 2.24 | 9.972 | 9 |
| 18 | Cl 41 | −0.0091 0.0100 0.0147 | 1.09 | 5.980 | 8 |
| 19 | Pt 49 | 0.0200 0.0000 0.0000 | 5.27 | 26.338 | 9 |
| 20 | Pt 49 | 0.0008 0.0200 −0.0000 | 5.58 | 27.887 | 9 |
| 21 | Pt 49 | −0.0091 0.0100 0.0147 | 5.60 | 28.003 | 9 |
| 22 | Pt 53 | 0.0200 0.0000 0.0000 | 5.46 | 27.331 | 8 |
| 23 | Pt 53 | 0.0008 0.0200 −0.0000 | 5.24 | 26.215 | 8 |
| 24 | Pt 53 | −0.0091 0.0100 0.0147 | 5.42 | 27.083 | 9 |
| 25 | Pb 57 | 0.0200 0.0000 0.0000 | 0.37 | 2.855 | 8 |
| 26 | Pb 57 | 0.0008 0.0200 −0.0000 | 0.81 | 3.597 | 8 |
| 27 | Pb 57 | −0.0091 0.0100 0.0147 | 0.94 | 3.795 | 9 |
| 28 | Cl 1 | −0.0200 −0.0000 −0.0000 | 1.90 | 9.764 | 9 |
| 29 | Cl 1 | −0.0008 −0.0200 0.0000 | 0.98 | 5.443 | 9 |
| 30 | Cl 1 | 0.0091 −0.0100 −0.0147 | 1.02 | 4.423 | 9 |
| 31 | Cl 9 | −0.0200 −0.0000 −0.0000 | 1.07 | 5.800 | 8 |
| 32 | Cl 9 | −0.0008 −0.0200 0.0000 | 2.01 | 10.137 | 9 |
| 33 | Cl 9 | 0.0091 −0.0100 −0.0147 | 0.68 | 3.440 | 9 |
| 34 | Cl 17 | −0.0200 −0.0000 −0.0000 | 0.90 | 3.241 | 9 |
| 35 | Cl 17 | −0.0008 −0.0200 0.0000 | 0.80 | 3.833 | 9 |
| 36 | Cl 17 | 0.0091 −0.0100 −0.0147 | 1.53 | 8.343 | 9 |
| 37 | Cl 25 | −0.0200 −0.0000 −0.0000 | 0.16 | 3.406 | 9 |
| 38 | Cl 25 | −0.0008 −0.0200 0.0000 | 0.19 | 2.345 | 8 |
| 39 | Cl 25 | 0.0091 −0.0100 −0.0147 | 1.65 | 7.832 | 9 |
| 40 | Cl 33 | −0.0200 −0.0000 −0.0000 | 2.12 | 9.488 | 9 |
| 41 | Cl 33 | −0.0008 −0.0200 0.0000 | 1.13 | 5.899 | 8 |
| 42 | Cl 33 | 0.0091 −0.0100 −0.0147 | 1.31 | 6.540 | 9 |
| 43 | Cl 41 | −0.0200 −0.0000 −0.0000 | 1.12 | 5.455 | 9 |
| 44 | Cl 41 | −0.0008 −0.0200 0.0000 | 1.63 | 9.353 | 9 |
| 45 | Cl 41 | 0.0091 −0.0100 −0.0147 | 1.26 | 5.818 | 9 |
| 46 | Pb 57 | −0.0200 −0.0000 −0.0000 | 0.76 | 2.832 | 9 |
| 47 | Pb 57 | −0.0008 −0.0200 0.0000 | 0.61 | 3.454 | 9 |
| 48 | Pb 57 | 0.0091 −0.0100 −0.0147 | 0.56 | 3.701 | 10 |
| 49 | Pt 49 | −0.0200 −0.0000 −0.0000 | 5.27 | 26.338 | 9 |
| 50 | Pt 49 | −0.0008 −0.0200 0.0000 | 5.58 | 27.888 | 9 |
| 51 | Pt 49 | 0.0091 −0.0100 −0.0147 | 5.60 | 28.003 | 8 |
| 52 | Pt 53 | −0.0200 −0.0000 −0.0000 | 5.46 | 27.333 | 9 |
| 53 | Pt 53 | −0.0008 −0.0200 0.0000 | 5.24 | 26.214 | 8 |
| 54 | Pt 53 | 0.0091 −0.0100 −0.0147 | 5.42 | 27.087 | 10 |

## The run that the report quotes

```
DAV:   3    -0.119191105526E+04   -0.48553E-02   -0.35362E-02  1264   0.718E-01    0.242E+00
DAV:   4    -0.119191633694E+04   -0.52817E-02   -0.19262E-02   984   0.459E-01    0.680E-01
DAV:   5    -0.119191673962E+04   -0.40269E-03   -0.39760E-03  1016   0.226E-01    0.542E-01
DAV:   6    -0.119191679995E+04   -0.60330E-04   -0.53306E-04  1248   0.660E-02    0.483E-01
DAV:   7    -0.119191684345E+04   -0.43491E-04   -0.97409E-05  1152   0.276E-02    0.201E-01
DAV:   8    -0.119191684123E+04    0.22205E-05   -0.20359E-05   952   0.169E-02    0.607E-02
DAV:   9    -0.119191684043E+04    0.79141E-06   -0.57130E-06   568   0.587E-03
   1 F= -.11919168E+04 E0= -.11919168E+04  d E =-.856371E-46
```

```
  FREE ENERGIE OF THE ION-ELECTRON SYSTEM (eV)
  ---------------------------------------------------
  free  energy   TOTEN  =     -1191.91684043 eV

  energy  without entropy=    -1191.91684043  energy(sigma->0) =    -1191.91684043
 POSITION                                       TOTAL-FORCE (eV/Angst)
 -----------------------------------------------------------------------------------
      4.73311      5.43347      4.26504        -0.004428     -0.005084      0.011592
     -1.63077      5.42830      4.26450        -0.002603     -0.003262      0.011970
      5.00717     11.99996      4.26346        -0.004906     -0.006420      0.010062
     -1.35671     11.99479      4.26292        -0.070825     -0.082274     -0.006641
      2.50149     14.30696      5.49543        -0.057045     -0.069432     -0.027794
      8.86537     14.31213      5.49597         0.004042      0.004137     -0.012697
      2.22742      7.74047      5.49702         0.006253      0.007245     -0.010613
      8.59131      7.74564      5.49756         0.004531      0.005475     -0.011125
      4.54098      5.20103      0.52682        -0.005071      0.000984     -0.003515
     10.90486      5.20620      0.52735        -0.005629      0.001829     -0.005010
      4.81505     11.76752      0.52523        -0.004328      0.001662     -0.003906
     11.17893     11.77269      0.52577        -0.003148      0.001110     -0.002215
      2.69362     14.53940      9.23366         0.006007     -0.002087      0.005931
     -3.67026     14.53423      9.23312         0.004603     -0.001710      0.004171
      2.41955      7.97291      9.23524         0.003434     -0.001424      0.003026
     -3.94433      7.96774      9.23470         0.003979     -0.002210      0.004610
      1.23250     13.17397      2.64101         0.007348     -0.044398      0.004079
      7.59638     13.17914      2.64155         0.013388      0.001481     -0.004446
      0.95843      6.60748      2.64260         0.013357      0.003603     -0.003699
      7.32232      6.61265      2.64313         0.013066      0.001982     -0.004039
      6.00210      6.56647      7.11946        -0.013036     -0.001569      0.004278
     -0.36178      6.56130      7.11892        -0.012639      0.000093      0.004578
      6.27617     13.13296      7.11788        -0.012708     -0.002044      0.003877
     -0.08772     13.12779      7.11734        -0.018603     -0.048153      0.011707
      2.89981      2.97818      2.26941        -0.025658     -0.014265     -0.000922
      9.26370      2.98335      2.26995        -0.025940     -0.013196     -0.001865
      3.17388      9.54467      2.26782        -0.027785     -0.014314      0.002480
      9.53776      9.54984      2.26836        -0.025669     -0.013432      0.001026
      4.33479     16.76226      7.49107         0.026093      0.013731      0.000255
     -2.02910     16.75709      7.49053         0.024163      0.012803      0.001394
      4.06072     10.19577      7.49265         0.025793      0.013928     -0.002794
     -2.30316     10.19060      7.49211         0.026232      0.012846     -0.001860
      5.23356      1.98361      0.21919         0.013076     -0.004644      0.008734
     11.59744      1.98878      0.21973         0.012974     -0.005144      0.009189
      5.50763      8.55010      0.21761         0.011957     -0.006408      0.009582
     11.87151      8.55527      0.21815         0.013753     -0.003573      0.012140
      2.00104     17.75682      9.54128        -0.011060      0.005616     -0.007599
     -4.36285     17.75165      9.54074        -0.013081      0.002888     -0.010006
      1.72697     11.19033      9.54286        -0.011875      0.004100     -0.010514
     -4.63691     11.18516      9.54233        -0.011863      0.004611     -0.010866
      1.41894      4.55978      5.09793         0.001971     -0.012397      0.016296
      7.78283      4.56494      5.09847         0.002469     -0.012900      0.016397
      1.69301     11.12626      5.09635         0.067399     -0.161920      0.029691
      8.05689     11.13143      5.09689         0.003843     -0.013596      0.016081
      5.81566     15.18066      4.66254        -0.001164      0.013210     -0.016908
     -0.54823     15.17549      4.66200         0.054387     -0.121339     -0.005102
      5.54159      8.61417      4.66413        -0.002544      0.013936     -0.016612
     -0.82229      8.60900      4.66359        -0.003018      0.014457     -0.016734
      0.57156     13.13090      4.87918         0.021251      0.557356      0.023582
      6.93627     13.15605      4.87971        -0.000669      0.003258      0.002549
      0.29833      6.58439      4.88076        -0.001104     -0.002419     -0.001239
      6.66221      6.58956      4.88130         0.000052     -0.001209     -0.000211
      3.31897      3.28583     -0.00052         0.000134      0.001413      0.002410
      9.68286      3.29100      0.00001        -0.002146      0.000909      0.003366
      3.59304      9.85232     -0.00211         0.000374      0.001355     -0.003291
      9.95692      9.85749     -0.00157        -0.002083     -0.000336     -0.001996
      6.33926      3.88983      2.40770         0.009896     -0.006048     -0.002425
     -0.02462      3.88466      2.40716         0.006786     -0.013436      0.006065
      6.61332     10.45632      2.40611         0.009604     -0.005411     -0.003854
      0.24944     10.45115      2.40557         0.009283     -0.015217     -0.027182
      0.89534     15.85060      7.35278        -0.009819     -0.003617     -0.021058
      7.25922     15.85577      7.35332        -0.009584      0.005802      0.002167
      0.62127      9.28412      7.35436        -0.012147     -0.002184      0.011848
      6.98516      9.28928      7.35490        -0.009320      0.005253      0.003606
 -----------------------------------------------------------------------------------
    total drift:                                0.000058      0.000074      0.000002
```

## Frequencies at the wave vectors that the supercell holds, in THz

(0.000, 0.500, 0.500): 0.52 0.89 1.04 1.19 1.21 1.38 1.64 1.76 1.78 1.88 2.06 2.22 2.25 2.60 2.72 3.02 3.68 3.76 4.24 4.33 4.69 4.69 4.84 4.98 5.16 5.17 5.31 5.37 5.52 5.59 5.71 5.74 5.95 6.26 6.33 6.58 9.33 9.35 9.47 9.49 9.55 9.67 9.69 9.81 10.11 10.13 10.18 10.23

(0.500, 0.000, 0.500): 0.82 0.89 1.04 1.06 1.31 1.36 1.47 1.68 1.94 1.94 1.98 2.32 2.43 2.65 2.86 3.00 3.58 4.01 4.16 4.34 4.74 4.75 4.80 4.84 5.11 5.25 5.28 5.37 5.53 5.67 5.75 5.76 5.81 6.15 6.24 6.75 9.34 9.38 9.45 9.49 9.61 9.66 9.71 9.82 10.10 10.12 10.13 10.20

(0.500, 0.500, 0.000): 0.84 1.07 1.12 1.35 1.47 1.53 1.61 1.68 1.75 1.89 1.94 2.05 2.45 2.58 2.77 3.02 3.56 3.85 4.27 4.39 4.66 4.73 4.85 4.94 5.18 5.19 5.38 5.41 5.44 5.56 5.66 5.81 5.90 6.22 6.38 6.63 9.31 9.37 9.48 9.60 9.72 9.76 9.83 9.91 9.92 9.94 10.03 10.12

Further known sources of error: the electrons' incomplete convergence; the phonons' missing dipole–dipole term.
